# A search for the easiest sulfiding for S1: MnAg2B12O21

Its self-consistent runs, the preliminary ones and those for corrections included. Energies and band edges depend on the cutoff and k-points, and different programs and functionals share no zero
| Program | Functional | Cutoff (eV) | Cell | Å³/atom | k-points | Energy (eV) | Pressure (GPa) | Largest force (eV/Å) |
| --- | --- | --- | --- | --- | --- | --- | --- | --- |
| VASP | r2scan+rvv10 (spin) | 500 | B6O9 | 9.215 | 12 | −134.32141 |  | 0.0608 |
| VASP | r2scan+rvv10 | 600 | B6O9 | 8.861 | 7 | −134.36670 | −0.094 | 0.0182 |
| VASP | r2scan+rvv10 | 600 | B6O9 | 8.861 | 28 | −134.36687 | −0.128 | 0.0183 |
| VASP | r2scan+rvv10 (spin) | 500 | Mn2O4 | 9.216 | 24 | −67.52365 |  | 0.0808 |
| VASP | r2scan+rvv10 (spin) | 600 | Mn2O4 | 9.145 | 24 | −67.55967 | 0.190 | 0.0027 |
| VASP | r2scan+rvv10 (spin) | 600 | Mn2O4 | 9.145 | 84 | −67.56318 | 0.190 | 0.0009 |
| VASP | r2scan+rvv10 | 500 | Mn2O4 | 9.145 | 36 | −64.30268 |  | 0.3755 |
| VASP | r2scan+rvv10 (spin) | 500 | Mn2O4 | 9.145 | 36 | −67.52875 |  | 0.0042 |
| VASP | r2scan+rvv10 (spin) | 500 | Mn2O4 | 9.145 | 36 | −67.63208 |  | 0.0850 |
| VASP | r2scan+rvv10 (spin) | 500 | Mn4O8 | 9.145 | 20 | −135.22481 |  | 0.2876 |
| VASP | r2scan+rvv10 (spin) | 500 | Mn2O4 | 9.145 | 40 | −67.52808 |  | 0.0040 |
| VASP | r2scan+rvv10 (spin) | 500 | Mn4O8 | 9.145 | 30 | −135.19733 |  | 0.1274 |
| VASP | r2scan+rvv10 (spin) | 500 | Mn2O4 | 9.145 | 39 | −67.52843 |  | 0.0042 |
| VASP | r2scan+rvv10 (spin) | 500 | Mn4O8 | 9.145 | 26 | −135.25944 |  | 0.0904 |
| VASP | r2scan+rvv10 (spin) | 500 | Mn4O8 | 9.145 | 36 | −135.24292 |  | 0.0985 |
| VASP | r2scan+rvv10 (spin) | 500 | Mn2O4 | 9.145 | 46 | −67.52791 |  | 0.0040 |
| VASP | r2scan+rvv10 (spin) | 600 | Mn4O8 | 9.107 | 8 | −135.30202 | 0.198 | 0.0148 |
| VASP | r2scan+rvv10 (spin) | 600 | Mn2O4 | 9.145 | 84 | −67.66625 | −1.633 | 0.0807 |
| VASP | r2scan+rvv10 (spin) | 500 | Ag4B12O20 | 9.296 | 8 | −357.52752 |  | 0.1297 |
| VASP | r2scan+rvv10 | 600 | Ag4B12O20 | 9.145 | 6 | −357.64772 | −0.019 | 0.0217 |
| VASP | r2scan+rvv10 | 600 | Ag4B12O20 | 9.145 | 20 | −357.65091 | −0.026 | 0.0213 |
| VASP | r2scan+rvv10 | 600 | S1H2 | 650.000 | 1 | −14.82476 | −0.001 | 0.0001 |
| VASP | r2scan+rvv10 | 600 | S1H2 | 650.000 | 1 | −14.82476 | −0.001 | 0.0002 |
| VASP | r2scan+rvv10 | 600 | O1H2 | 650.000 | 1 | −15.06425 | −0.002 | 0.0013 |
| VASP | r2scan+rvv10 | 600 | O1H2 | 650.000 | 1 | −15.06426 | −0.002 | 0.0012 |
| VASP | r2scan+rvv10 (spin) | 500 | Ag4S8 | 20.184 | 4 | −138.47926 |  | 0.0513 |
| VASP | r2scan+rvv10 | 600 | Ag4S8 | 19.458 | 6 | −138.72973 | 0.107 | 0.0025 |
| VASP | r2scan+rvv10 (spin) | 500 | Ag4S8 | 19.458 | 11 | −138.80124 |  | 0.0154 |
| VASP | r2scan+rvv10 | 500 | Ag4S8 | 19.458 | 11 | −138.80124 |  | 0.0142 |
| VASP | r2scan+rvv10 | 600 | Ag4S8 | 19.458 | 22 | −138.83374 | 0.117 | 0.0083 |
| VASP | r2scan+rvv10 (spin) | 500 | Ag8S4 | 19.886 | 11 | −182.54412 |  | 0.0536 |
| VASP | r2scan+rvv10 | 600 | Ag8S4 | 19.340 | 8 | −182.74432 | 0.035 | 0.0121 |
| VASP | r2scan+rvv10 | 600 | Ag8S4 | 19.340 | 32 | −182.75165 | 0.097 | 0.0290 |
| VASP | r2scan+rvv10 (spin) | 500 | Mn1S2 | 19.612 | 17 | −34.07931 |  | 0.0379 |
| VASP | r2scan+rvv10 (spin) | 600 | Mn1S2 | 18.336 | 17 | −34.11608 | −0.089 | 0.0013 |
| VASP | r2scan+rvv10 (spin) | 600 | Mn1S2 | 18.296 | 24 | −34.11694 | 0.001 | 0.0048 |
| VASP | r2scan+rvv10 (spin) | 600 | Mn1S2 | 18.296 | 69 | −34.12774 | −0.050 | 0.0078 |
| VASP | r2scan+rvv10 (spin) | 500 | Mn2S4 | 18.296 | 34 | −68.14461 |  | 0.1055 |
| VASP | r2scan+rvv10 (spin) | 500 | Mn1S2 | 18.296 | 29 | −34.11408 |  | 0.0067 |
| VASP | r2scan+rvv10 (spin) | 500 | Mn1S2 | 18.296 | 28 | −34.11139 |  | 0.0088 |
| VASP | r2scan+rvv10 (spin) | 500 | Mn2S4 | 18.296 | 16 | −68.22315 |  | 0.0239 |
| VASP | r2scan+rvv10 (spin) | 500 | Mn2S4 | 18.296 | 36 | −68.14168 |  | 0.1007 |
| VASP | r2scan+rvv10 (spin) | 500 | Mn4S8 | 18.296 | 8 | −136.44601 |  | 0.0181 |
| VASP | r2scan+rvv10 (spin) | 600 | Mn1S2 | 18.296 | 56 | −34.12763 | −0.041 | 0.0070 |
| VASP | r2scan+rvv10 (spin) | 500 | Mn1S2 | 19.612 | 54 | −34.09372 |  | 0.0431 |
| VASP | r2scan+rvv10 (spin) | 500 | Mn2S4 | 19.612 | 92 | −68.11306 |  | 0.1629 |
| VASP | r2scan+rvv10 (spin) | 500 | Mn1S2 | 19.612 | 69 | −34.09368 |  | 0.0434 |
| VASP | r2scan+rvv10 (spin) | 500 | Mn2B2O6 | 9.051 | 21 | −105.01162 |  | 0.0697 |
| VASP | r2scan+rvv10 (spin) | 600 | Mn2B2O6 | 8.981 | 21 | −105.04167 | 0.052 | 0.0037 |
| VASP | r2scan+rvv10 (spin) | 600 | Mn2B2O6 | 8.981 | 78 | −105.04187 | 0.053 | 0.0056 |
| VASP | r2scan+rvv10 (spin) | 500 | Mn2B2O6 | 8.981 | 33 | −105.00483 |  | 0.1736 |
| VASP | r2scan+rvv10 (spin) | 500 | Mn2B2O6 | 8.981 | 33 | −105.01600 |  | 0.0188 |
| VASP | r2scan+rvv10 (spin) | 500 | Mn4B4O12 | 8.981 | 20 | −210.03550 |  | 0.1481 |
| VASP | r2scan+rvv10 (spin) | 500 | Mn2B2O6 | 8.981 | 35 | −105.01484 |  | 0.0181 |
| VASP | r2scan+rvv10 (spin) | 600 | Mn2B2O6 | 8.943 | 13 | −105.03929 | 0.078 | 0.0186 |
| VASP | r2scan+rvv10 (spin) | 600 | Mn4B4O12 | 8.956 | 14 | −210.10057 | 0.073 | 0.0138 |
| VASP | r2scan+rvv10 (spin) | 500 | Ag8S4 | 20.278 | 11 | −182.53411 |  | 0.0579 |
| VASP | r2scan+rvv10 | 600 | Ag8S4 | 19.368 | 8 | −182.74487 | 0.042 | 0.0104 |
| VASP | r2scan+rvv10 | 600 | Ag8S4 | 19.368 | 32 | −182.75180 | 0.056 | 0.0285 |
| VASP | r2scan+rvv10 (spin) | 500 | Mn16O24 | 10.415 | 4 | −453.12808 |  | 4.1524 |
| VASP | r2scan+rvv10 (spin) | 600 | Mn16O24 | 10.373 | 4 | −480.54117 | −0.029 | 0.0261 |
| VASP | r2scan+rvv10 (spin) | 500 | Mn16O24 | 10.373 | 7 | −478.94469 |  | 0.3851 |
| VASP | r2scan+rvv10 (spin) | 500 | Mn16O24 | 10.373 | 7 | −480.37016 |  | 0.0351 |
| VASP | r2scan+rvv10 (spin) | 500 | Mn16O24 | 10.373 | 14 | −479.34915 |  | 0.3776 |
| VASP | r2scan+rvv10 (spin) | 600 | Mn16O24 | 10.334 | 10 | −479.89253 | −0.003 | 0.0185 |
| VASP | r2scan+rvv10 (spin) | 600 | Mn16O24 | 10.373 | 11 | −480.52871 | −0.056 | 0.0249 |
| VASP | r2scan+rvv10 (spin) | 600 | Mn16O24 | 10.334 | 21 | −479.89216 | −0.000 | 0.0184 |
| VASP | r2scan+rvv10 (spin) | 500 | Mn4Ag2S8 | 19.005 | 3 | −174.21333 |  | 0.0308 |
| VASP | r2scan+rvv10 (spin) | 600 | Mn4Ag2S8 | 18.769 | 4 | −174.25118 | 0.008 | 0.0039 |
| VASP | r2scan+rvv10 (spin) | 500 | Mn4Ag2S8 | 18.769 | 18 | −174.08472 |  | 0.1464 |
| VASP | r2scan+rvv10 (spin) | 500 | Mn4Ag2S8 | 18.769 | 10 | −174.25026 |  | 0.0231 |
| VASP | r2scan+rvv10 (spin) | 500 | Mn8Ag4S16 | 18.769 | 15 | −347.90442 |  | 0.2496 |
| VASP | r2scan+rvv10 (spin) | 500 | Mn4Ag2S8 | 18.769 | 11 | −174.25663 |  | 0.0268 |
| VASP | r2scan+rvv10 (spin) | 600 | Mn4Ag2S8 | 18.769 | 16 | −174.34165 | −0.033 | 0.0164 |
